# Self-consistent phonons for TlAs2O6: TlAgAs3AuO9

Its self-consistent runs, the preliminary ones and those for corrections included. Energies and band edges depend on the cutoff and k-points, and different programs and functionals share no zero. A gap that is reported also takes in k-points off these meshes
| Program | Functional | Cutoff (eV) | Cell | Å³/atom | k-points | Energy (eV) | Band edges on its mesh (eV) | Pressure (GPa) | Largest force (eV/Å) |
| --- | --- | --- | --- | --- | --- | --- | --- | --- | --- |
| Our DFT code | r2scan+rvv10 | 500 | Tl2As4O12 | 12.578 | 9 | −49174.98261 | 7.1720 9.0992 | −0.683 | 0.0744 |
| Our DFT code | r2scan+rvv10 | 500 | Tl2As4O12 | 12.533 | 9 | −49174.98465 | 7.2380 9.1779 | −0.001 | 0.0020 |
| Our DFT code | r2scan+rvv10 | 500 | Tl2As4O12 | 12.533 | 35 | −49174.98455 | 7.2379 8.6520 | −0.001 | 0.0023 |
| Our DFT code | r2scan+rvv10 | 500 | Tl2As4O12 | 12.533 | 27 | −49174.98446 | 7.2043 8.9110 | −0.001 | 0.0020 |
| Our DFT code | r2scan+rvv10 | 500 | Tl6As12O36 | 12.665 | 9 | −147521.88665 | 7.2655 8.4577 | −0.551 | 3.7914 |
| Our DFT code | r2scan+rvv10 | 500 | Tl6As12O36 | 12.665 | 9 | −147522.15407 | 7.1573 8.6313 | −0.449 | 2.6265 |
| Our DFT code | r2scan+rvv10 | 500 | Tl6As12O36 | 12.665 | 9 | −147522.09600 | 7.0740 8.7170 | −1.222 | 2.9059 |
| Our DFT code | r2scan+rvv10 | 500 | Tl6As12O36 | 12.665 | 9 | −147522.19839 | 7.0761 8.6587 | 0.613 | 3.7227 |
| Our DFT code | r2scan+rvv10 | 500 | Tl6As12O36 | 12.665 | 9 | −147521.71756 | 7.1293 8.7204 | 0.890 | 5.3137 |
| Our DFT code | r2scan+rvv10 | 500 | Tl6As12O36 | 12.665 | 9 | −147521.88553 | 7.1344 8.6947 | 0.170 | 2.6986 |
| Our DFT code | r2scan+rvv10 | 500 | Tl6As12O36 | 12.665 | 9 | −147521.97813 | 6.8869 8.8052 | 0.120 | 3.1829 |
| Our DFT code | r2scan+rvv10 | 500 | Tl6As12O36 | 12.665 | 9 | −147522.39316 | 7.1525 8.6665 | −0.398 | 2.5531 |
| Our DFT code | r2scan+rvv10 | 500 | Tl6As12O36 | 12.665 | 9 | −147522.57127 | 7.0807 8.7311 | −0.243 | 3.9025 |
| Our DFT code | r2scan+rvv10 | 500 | Tl6As12O36 | 12.665 | 9 | −147522.26658 | 7.0795 8.7417 | −0.345 | 2.8087 |
| Our DFT code | r2scan+rvv10 | 500 | Tl6As12O36 | 12.665 | 9 | −147521.75680 | 7.1266 8.5986 | 0.081 | 3.4027 |
| Our DFT code | r2scan+rvv10 | 500 | Tl6As12O36 | 12.665 | 9 | −147521.73303 | 6.9581 8.8292 | 0.915 | 3.7189 |
